# More states and competing phases in DFT: CsZnCuF4

DFT here is VASP in r²SCAN+rVV10.

S637, as DFT relaxed it:
P1; a 5.952, b 5.985, c 10.366, α 82.8, β 79.2, γ 60.9
Cs 0.140 0.987 0.127
Cs 0.634 0.616 0.642
Cs 0.381 0.299 0.369
Zn 0.741 0.642 0.281
Zn 0.281 0.276 0.715
Zn 0.011 0.954 0.501
Cu 0.884 0.659 0.995
Cu 0.520 0.389 0.004
Cu 0.865 0.028 0.847
F 0.148 0.111 0.607
F 0.136 0.618 0.623
F 0.643 0.118 0.618
F 0.882 0.798 0.392
F 0.874 0.303 0.383
F 0.375 0.792 0.389
F 0.631 0.473 0.140
F 0.632 0.944 0.162
F 0.076 0.505 0.139
F 0.379 0.395 0.857
F 0.048 0.205 0.853
F 0.683 0.840 0.860
Cs has 10 or 12 F at 2.86–3.42 Å; Zn has 5 or 6 F at 1.95–2.23 Å; Cu has 2 F at 1.87–1.91 Å; Cu–Cu contacts of 2.49 Å.

The relaxation of S637 on the coarser k-mesh, printed by the script:
step   energy/eV  volume/Å³  force/(eV/Å)  pressure/GPa  cycles
   1  -217.73699    323.716         0.213        -0.239      14
   2  -217.74405    317.279        0.2196          0.63      14
   3  -217.78602    317.389        0.1645         0.359      15
   4  -217.79911    318.414        0.2151        -0.201      14
   5  -217.78934     319.47        0.2841        -0.513      15
   6  -217.80456    317.895        0.2351        -0.118      13
   7  -217.80655    317.175        0.2227         0.033      15
   8  -217.81151    316.943        0.0896        -0.144      14
   9  -217.81233    316.875        0.0401        -0.033      17
  10   -217.8127    316.566        0.0351         0.007      15

VASP's OSZICAR for S637, on the final 5×5×3 k-mesh:
       N       E                     dE             d eps       ncg     rms          rms(c)
DAV:   1    -0.218586387047E+03   -0.21859E+03   -0.99232E+00 14608   0.485E+01    0.105E+01
DAV:   2    -0.218714883768E+03   -0.12850E+00   -0.14971E+01 13008   0.434E+01    0.110E+01
DAV:   3    -0.217849058075E+03    0.86583E+00   -0.39389E+00 10480   0.209E+01    0.269E+00
DAV:   4    -0.217809059487E+03    0.39999E-01   -0.60198E-01 13640   0.707E+00    0.224E+00
DAV:   5    -0.217823534537E+03   -0.14475E-01   -0.19178E-01 11472   0.386E+00    0.137E+00
DAV:   6    -0.217812613031E+03    0.10922E-01   -0.85022E-02 15384   0.343E+00    0.759E-01
DAV:   7    -0.217812847806E+03   -0.23477E-03   -0.36167E-02 16664   0.268E+00    0.296E-01
DAV:   8    -0.217813303401E+03   -0.45559E-03   -0.60049E-03 15800   0.726E-01    0.194E-01
DAV:   9    -0.217813044626E+03    0.25877E-03   -0.13165E-03 13120   0.388E-01    0.864E-02
DAV:  10    -0.217812976936E+03    0.67690E-04   -0.41820E-04 16248   0.316E-01    0.460E-02
DAV:  11    -0.217812974305E+03    0.26310E-05   -0.10163E-04 12872   0.429E-01    0.221E-02
DAV:  12    -0.217812979173E+03   -0.48678E-05   -0.12307E-04 12848   0.129E-01    0.140E-02
DAV:  13    -0.217812980795E+03   -0.16219E-05   -0.37564E-05  9336   0.105E-01
   1 F= -.21781298E+03 E0= -.21781298E+03  d E =-.779321E-11
